# Phonons of HgI2 in DFT: SrCuHg3Au2I12

Calculated with VASP (r²SCAN+rVV10) and phonopy.

## The displacements

| Run | Atom | Displacement (Å) | Energy above the undisplaced cell (meV) | Restoring force over displacement (eV/Å²) | Electronic steps |
| --- | --- | --- | --- | --- | --- |
| 1 | I 1 | −0.0151 −0.0076 −0.0107 | 0.40 | 2.473 | 10 |
| 2 | Hg 33 | −0.0116 0.0000 −0.0163 | 0.84 | 4.183 | 9 |
| 3 | I 1 | 0.0151 0.0076 0.0107 | 0.58 | 2.444 | 11 |
| 4 | Hg 33 | 0.0116 0.0000 0.0163 | 0.87 | 4.405 | 10 |

## The run that the report quotes

```
DAV:   4    -0.157317957879E+04   -0.93821E-03   -0.12019E-02   840   0.266E-01    0.446E-01
DAV:   5    -0.157317992979E+04   -0.35100E-03   -0.19343E-03   864   0.132E-01    0.214E-01
DAV:   6    -0.157317992753E+04    0.22618E-05   -0.95645E-05   944   0.350E-02    0.168E-01
DAV:   7    -0.157317995264E+04   -0.25116E-04   -0.14579E-04   760   0.271E-02    0.524E-02
DAV:   8    -0.157317994937E+04    0.32750E-05   -0.25724E-05   664   0.113E-02    0.478E-02
DAV:   9    -0.157317995447E+04   -0.51051E-05   -0.92289E-06   568   0.701E-03    0.138E-02
DAV:  10    -0.157317995349E+04    0.97706E-06   -0.23608E-06   432   0.457E-03
   1 F= -.15731800E+04 E0= -.15731800E+04  d E =-.314976E-74
```

```
  FREE ENERGIE OF THE ION-ELECTRON SYSTEM (eV)
  ---------------------------------------------------
  free  energy   TOTEN  =     -1573.17995349 eV

  energy  without entropy=    -1573.17995349  energy(sigma->0) =    -1573.17995349
 POSITION                                       TOTAL-FORCE (eV/Angst)
 -----------------------------------------------------------------------------------
    -15.44722     -4.41349    -10.70046        -0.000526      0.000000     -0.008797
    -19.86071      4.41349    -10.70046         0.000297     -0.000000     -0.008625
    -15.44722      4.41349    -10.70046        -0.000149      0.000000     -0.008724
    -19.86071     -4.41349    -10.70046         0.000040     -0.000000     -0.009154
    -15.44722      0.00000    -10.70046        -0.000336      0.000740     -0.009110
    -11.03373     -0.00000    -10.70046         0.000081     -0.000315     -0.008993
    -24.27420     -0.00000    -10.70046        -0.000336     -0.000740     -0.009110
    -19.86071      0.00000    -10.70046         0.000081      0.000315     -0.008993
    -15.44722     -4.41349     -4.47074         0.043510      0.000000      0.037592
    -11.03373     -4.41349     -4.47074        -0.004654      0.000000     -0.007177
    -15.44722      4.41349     -4.47074        -0.000249     -0.000000     -0.007654
    -11.03373      4.41349     -4.47074        -0.006244      0.000000     -0.005021
    -15.44722      0.00000     -4.47074         0.000849     -0.000135     -0.006957
    -11.03373      0.00000     -4.47074        -0.001051     -0.000726     -0.007412
     -6.62024     -0.00000     -4.47074         0.000849      0.000135     -0.006957
    -19.86070     -0.00000     -4.47074        -0.001051      0.000726     -0.007412
     -8.82698      2.20675     -7.98869        -0.001325      0.023210      0.031760
    -13.24047     -6.62024     -7.98869        -0.000867      0.002464      0.009860
    -17.65396      2.20675     -7.98869        -0.000077      0.002196      0.008970
    -13.24047      2.20675     -7.98869        -0.000254     -0.000579      0.008583
    -17.65396     -2.20674     -7.98869        -0.001325     -0.023210      0.031760
    -13.24047     -2.20675     -7.98869        -0.000867     -0.002464      0.009860
     -8.82698     -2.20675     -7.98869        -0.000077     -0.002196      0.008970
    -13.24047      6.62024     -7.98869        -0.000254      0.000579      0.008583
     -8.82698      2.20675     -1.75897         0.000373     -0.000272      0.007418
     -4.41349      2.20675     -1.75897        -0.000718     -0.000315      0.006718
     -8.82698     -6.62024     -1.75897        -0.000388     -0.000223      0.007738
    -13.24047      2.20675     -1.75897         0.000333     -0.000081      0.007986
     -8.82698      6.62024     -1.75897         0.000373      0.000272      0.007418
    -13.24047     -2.20674     -1.75897        -0.000718      0.000315      0.006718
     -8.82698     -2.20675     -1.75897        -0.000388      0.000223      0.007738
     -4.41349     -2.20675     -1.75897         0.000333      0.000081      0.007986
     -8.81542      4.41349     -6.21340        -0.042097     -0.000000     -0.078151
    -13.24047     -4.41349     -6.22972         0.013324      0.000000     -0.010574
     -8.82698     -4.41349     -6.22972         0.001907     -0.000000     -0.003633
    -13.24047      4.41349     -6.22972         0.001062      0.000000     -0.001962
    -17.65396      0.00000     -6.22972        -0.000384     -0.005965     -0.006313
    -13.24047      0.00000     -6.22972         0.000495      0.001885      0.000396
     -8.82698      0.00000     -6.22972        -0.000384      0.005965     -0.006313
     -4.41349      0.00000     -6.22972         0.000495     -0.001885      0.000396
     -6.62024     -6.62024      0.00000         0.000156      0.000399      0.000945
    -11.03373      2.20675      0.00000        -0.001335     -0.000242      0.000845
     -6.62024      2.20675      0.00000        -0.000029     -0.000804      0.001824
     -2.20675      2.20675      0.00000         0.001366      0.001067      0.001682
     -6.62024     -2.20675      0.00000         0.000156     -0.000399      0.000945
     -2.20675     -2.20675      0.00000        -0.001335      0.000242      0.000845
     -6.62024      6.62024      0.00000        -0.000029      0.000804      0.001824
    -11.03373     -2.20675      0.00000         0.001366     -0.001067      0.001682
 -----------------------------------------------------------------------------------
    total drift:                                0.000129     -0.000000     -0.000240
```

## Frequencies at the wave vectors that the supercell holds, in THz

(0.500, 0.000, 0.000): 0.41 0.41 0.64 0.64 0.69 0.69 1.14 1.14 1.65 1.65 3.06 3.06 3.27 3.27 3.59 3.59 4.05 4.05

(−0.250, −0.250, 0.500): 0.65 0.65 0.84 0.84 0.95 0.95 1.13 1.13 1.36 1.36 3.24 3.24 3.52 3.52 3.64 3.64 3.82 3.82

(0.500, 0.500, 0.000): 0.65 0.65 1.19 1.19 1.21 1.21 1.27 1.27 1.58 1.58 3.51 3.51 3.51 3.51 3.77 3.77 3.95 3.95
